# A set of vacancies for ReMo5: BaReMo5

Its self-consistent runs, the preliminary ones and those for corrections included. Energies and band edges depend on the cutoff and k-points, and different programs and functionals share no zero
| Program | Functional | Cutoff (eV) | Cell | Å³/atom | k-points | Energy (eV) | Pressure (GPa) | Largest force (eV/Å) |
| --- | --- | --- | --- | --- | --- | --- | --- | --- |
| Our DFT code | r2scan+rvv10 | 500 | Mo5Re1 | 15.385 | 26 | −35708.68356 | −0.067 | 0.0938 |
| Our DFT code | r2scan+rvv10 | 500 | Mo5Re1 | 15.375 | 79 | −35708.69316 | 0.015 | 0.0037 |
| Our DFT code | r2scan+rvv10 | 500 | Mo5Re1 | 15.375 | 170 | −35708.68205 | 0.275 | 0.0139 |
| Our DFT code | r2scan+rvv10 | 500 | Mo44Re9 | 15.665 | 8 | −316409.64785 | −2.480 | 0.0197 |
| Our DFT code | r2scan+rvv10 (spin) | 500 | Mo44Re9 | 15.665 | 8 | −316409.64785 | −2.480 | 0.0196 |
| Our DFT code | r2scan+rvv10 | 500 | Mo44Re9 | 15.665 | 8 | −316409.58708 | −2.382 | 0.0113 |
| Our DFT code | r2scan+rvv10 (spin) | 500 | Mo44Re9 | 15.665 | 8 | −316409.58708 | −2.382 | 0.0114 |
| Our DFT code | r2scan+rvv10 | 500 | Mo44Re9 | 15.665 | 8 | −316409.53473 | −2.379 | 0.0190 |
| Our DFT code | r2scan+rvv10 (spin) | 500 | Mo44Re9 | 15.665 | 8 | −316409.53473 | −2.379 | 0.0190 |
| Our DFT code | r2scan+rvv10 | 500 | Mo5Re1 | 15.375 | 272 | −35708.69760 | 0.164 | 0.0077 |
| Our DFT code | r2scan+rvv10 | 500 | Mo5Re1 | 15.375 | 100 | −35708.68165 |  |  |
| Our DFT code | r2scan+rvv10 | 500 | Mo5Re1 | 15.375 | 50 | −35708.73227 | −0.315 | 0.0383 |
| Our DFT code | r2scan+rvv10 | 500 | Mo44Re9 | 15.665 | 39 | −316409.50201 | −2.038 | 0.0513 |
| Our DFT code | r2scan+rvv10 | 500 | Mo44Re9 | 15.665 | 39 | −316409.44354 | −1.961 | 0.0779 |
| Our DFT code | r2scan+rvv10 | 500 | Mo44Re9 | 15.665 | 39 | −316409.35560 | −1.928 | 0.0595 |
| Our DFT code | r2scan+rvv10 | 500 | Mo45Re9 | 15.375 | 8 | −321378.59155 | −0.303 | 0.0166 |
| Our DFT code | r2scan+rvv10 | 500 | Mo45Re8 | 15.665 | 8 | −310497.78822 | −2.091 | 0.0174 |
| Our DFT code | r2scan+rvv10 (spin) | 500 | Mo45Re8 | 15.665 | 8 | −310497.78822 | −2.091 | 0.0174 |
| Our DFT code | r2scan+rvv10 | 500 | Mo45Re8 | 15.665 | 39 | −310497.66930 | −1.687 | 0.0555 |
| Our DFT code | r2scan+rvv10 | 500 | Mo45Re9 | 15.375 | 8 | −321378.59154 | −0.304 | 0.0105 |
